# Phonons of RbNb4Tl3O12 in DFT: KRbNb3TlO9

Calculated with VASP (r²SCAN+rVV10) and phonopy.

## The displacements

| Run | Atom | Displacement (Å) | Energy above the undisplaced cell (meV) | Restoring force over displacement (eV/Å²) | Electronic steps |
| --- | --- | --- | --- | --- | --- |
| 1 | O 1 | −0.0183 0.0081 0.0000 | 5.19 | 29.436 | 14 |
| 2 | O 1 | −0.0094 −0.0075 −0.0160 | 2.14 | 7.197 | 12 |
| 3 | O 1 | −0.0064 −0.0130 0.0138 | 1.59 | 3.760 | 13 |
| 4 | O 3 | −0.0183 0.0081 0.0000 | 3.70 | 19.928 | 15 |
| 5 | O 3 | −0.0094 −0.0075 −0.0160 | 2.32 | 12.731 | 14 |
| 6 | O 3 | −0.0064 −0.0130 0.0138 | 1.58 | 9.780 | 12 |
| 7 | O 5 | −0.0183 0.0081 0.0000 | 1.79 | 9.955 | 14 |
| 8 | O 5 | −0.0094 −0.0075 −0.0160 | 1.92 | 12.356 | 14 |
| 9 | O 5 | −0.0064 −0.0130 0.0138 | 3.52 | 14.499 | 13 |
| 10 | O 7 | −0.0183 0.0081 0.0000 | 2.06 | 9.100 | 14 |
| 11 | O 7 | −0.0094 −0.0075 −0.0160 | 3.56 | 14.984 | 13 |
| 12 | O 7 | −0.0064 −0.0130 0.0138 | 3.12 | 11.673 | 12 |
| 13 | O 9 | −0.0183 0.0081 0.0000 | 2.60 | 14.154 | 12 |
| 14 | O 9 | −0.0094 −0.0075 −0.0160 | 3.80 | 18.750 | 13 |
| 15 | O 9 | −0.0064 −0.0130 0.0138 | 1.00 | 4.785 | 12 |
| 16 | O 11 | −0.0183 0.0081 0.0000 | 2.26 | 10.737 | 12 |
| 17 | O 11 | −0.0094 −0.0075 −0.0160 | 1.98 | 9.602 | 16 |
| 18 | O 11 | −0.0064 −0.0130 0.0138 | 4.25 | 21.929 | 14 |
| 19 | O 13 | −0.0183 0.0081 0.0000 | 3.37 | 17.171 | 12 |
| 20 | O 13 | −0.0094 −0.0075 −0.0160 | 1.60 | 9.843 | 12 |
| 21 | O 13 | −0.0064 −0.0130 0.0138 | 1.76 | 6.986 | 16 |
| 22 | O 15 | −0.0183 0.0081 0.0000 | 3.57 | 16.879 | 15 |
| 23 | O 15 | −0.0094 −0.0075 −0.0160 | 1.13 | 5.462 | 12 |
| 24 | O 15 | −0.0064 −0.0130 0.0138 | 2.07 | 14.928 | 13 |
| 25 | O 17 | −0.0183 0.0081 0.0000 | 1.08 | 7.653 | 15 |
| 26 | O 17 | −0.0094 −0.0075 −0.0160 | 1.05 | 8.691 | 13 |
| 27 | O 17 | −0.0064 −0.0130 0.0138 | 5.07 | 24.241 | 12 |
| 28 | O 19 | −0.0183 0.0081 0.0000 | 1.10 | 6.095 | 13 |
| 29 | O 19 | −0.0094 −0.0075 −0.0160 | 4.12 | 23.249 | 14 |
| 30 | O 19 | −0.0064 −0.0130 0.0138 | 0.98 | 4.868 | 13 |
| 31 | O 21 | −0.0183 0.0081 0.0000 | 1.15 | 7.602 | 12 |
| 32 | O 21 | −0.0094 −0.0075 −0.0160 | 1.20 | 10.078 | 13 |
| 33 | O 21 | −0.0064 −0.0130 0.0138 | 4.83 | 23.349 | 15 |
| 34 | O 23 | −0.0183 0.0081 0.0000 | 1.44 | 6.194 | 13 |
| 35 | O 23 | −0.0094 −0.0075 −0.0160 | 4.86 | 24.562 | 15 |
| 36 | O 23 | −0.0064 −0.0130 0.0138 | 0.83 | 4.774 | 13 |
| 37 | Rb 49 | −0.0183 0.0081 0.0000 | 0.41 | 3.182 | 13 |
| 38 | Rb 49 | −0.0094 −0.0075 −0.0160 | 0.90 | 3.840 | 15 |
| 39 | Rb 49 | −0.0064 −0.0130 0.0138 | 0.54 | 2.413 | 14 |
| 40 | Nb 53 | −0.0183 0.0081 0.0000 | 5.17 | 26.107 | 13 |
| 41 | Nb 53 | −0.0094 −0.0075 −0.0160 | 5.65 | 28.783 | 12 |
| 42 | Nb 53 | −0.0064 −0.0130 0.0138 | 6.10 | 29.472 | 13 |
| 43 | Nb 55 | −0.0183 0.0081 0.0000 | 5.60 | 24.821 | 12 |
| 44 | Nb 55 | −0.0094 −0.0075 −0.0160 | 6.66 | 30.207 | 13 |
| 45 | Nb 55 | −0.0064 −0.0130 0.0138 | 6.24 | 32.353 | 13 |
| 46 | Nb 57 | −0.0183 0.0081 0.0000 | 7.05 | 34.015 | 13 |
| 47 | Nb 57 | −0.0094 −0.0075 −0.0160 | 6.23 | 29.052 | 13 |
| 48 | Nb 57 | −0.0064 −0.0130 0.0138 | 7.01 | 34.000 | 13 |
| 49 | Nb 59 | −0.0183 0.0081 0.0000 | 9.81 | 44.565 | 12 |
| 50 | Nb 59 | −0.0094 −0.0075 −0.0160 | 7.40 | 28.937 | 13 |
| 51 | Nb 59 | −0.0064 −0.0130 0.0138 | 3.75 | 23.763 | 12 |
| 52 | Tl 69 | −0.0183 0.0081 0.0000 | 0.11 | 3.104 | 13 |
| 53 | Tl 69 | −0.0094 −0.0075 −0.0160 | −0.47 | 1.395 | 14 |
| 54 | Tl 69 | −0.0064 −0.0130 0.0138 | 0.22 | 3.751 | 14 |
| 55 | Tl 71 | −0.0183 0.0081 0.0000 | 0.83 | 3.542 | 12 |
| 56 | Tl 71 | −0.0094 −0.0075 −0.0160 | 0.82 | 4.321 | 14 |
| 57 | Tl 71 | −0.0064 −0.0130 0.0138 | 0.60 | 2.976 | 13 |
| 58 | Tl 73 | −0.0183 0.0081 0.0000 | 0.43 | 2.629 | 14 |
| 59 | Tl 73 | −0.0094 −0.0075 −0.0160 | 0.71 | 4.871 | 15 |
| 60 | Tl 73 | −0.0064 −0.0130 0.0138 | 0.13 | 2.536 | 14 |
| 61 | O 1 | 0.0183 −0.0081 −0.0000 | 7.15 | 32.273 | 13 |
| 62 | O 1 | 0.0094 0.0075 0.0160 | 0.73 | 7.095 | 17 |
| 63 | O 1 | 0.0064 0.0130 −0.0138 | −0.11 | 3.625 | 12 |
| 64 | O 3 | 0.0183 −0.0081 −0.0000 | 4.05 | 18.851 | 12 |
| 65 | O 3 | 0.0094 0.0075 0.0160 | 2.71 | 12.386 | 14 |
| 66 | O 3 | 0.0064 0.0130 −0.0138 | 2.36 | 9.923 | 13 |
| 67 | O 5 | 0.0183 −0.0081 −0.0000 | 2.14 | 9.663 | 16 |
| 68 | O 5 | 0.0094 0.0075 0.0160 | 3.00 | 12.229 | 12 |
| 69 | O 5 | 0.0064 0.0130 −0.0138 | 2.44 | 15.244 | 13 |
| 70 | O 7 | 0.0183 −0.0081 −0.0000 | 1.67 | 9.509 | 16 |
| 71 | O 7 | 0.0094 0.0075 0.0160 | 2.52 | 15.381 | 16 |
| 72 | O 7 | 0.0064 0.0130 −0.0138 | 1.40 | 10.952 | 13 |
| 73 | O 9 | 0.0183 −0.0081 −0.0000 | 2.87 | 13.133 | 13 |
| 74 | O 9 | 0.0094 0.0075 0.0160 | 3.56 | 17.954 | 15 |
| 75 | O 9 | 0.0064 0.0130 −0.0138 | 0.92 | 4.753 | 13 |
| 76 | O 11 | 0.0183 −0.0081 −0.0000 | 2.13 | 11.240 | 13 |
| 77 | O 11 | 0.0094 0.0075 0.0160 | 1.88 | 9.659 | 13 |
| 78 | O 11 | 0.0064 0.0130 −0.0138 | 4.21 | 20.393 | 12 |
| 79 | O 13 | 0.0183 −0.0081 −0.0000 | 3.65 | 17.957 | 13 |
| 80 | O 13 | 0.0094 0.0075 0.0160 | 2.37 | 9.976 | 13 |
| 81 | O 13 | 0.0064 0.0130 −0.0138 | 1.04 | 6.943 | 13 |
| 82 | O 15 | 0.0183 −0.0081 −0.0000 | 2.97 | 15.801 | 13 |
| 83 | O 15 | 0.0094 0.0075 0.0160 | 1.08 | 5.522 | 13 |
| 84 | O 15 | 0.0064 0.0130 −0.0138 | 4.10 | 15.839 | 12 |
| 85 | O 17 | 0.0183 −0.0081 −0.0000 | 1.99 | 7.691 | 13 |
| 86 | O 17 | 0.0094 0.0075 0.0160 | 2.48 | 8.911 | 13 |
| 87 | O 17 | 0.0064 0.0130 −0.0138 | 4.95 | 25.833 | 13 |
| 88 | O 19 | 0.0183 −0.0081 −0.0000 | 1.37 | 6.216 | 14 |
| 89 | O 19 | 0.0094 0.0075 0.0160 | 5.27 | 23.678 | 14 |
| 90 | O 19 | 0.0064 0.0130 −0.0138 | 0.97 | 4.827 | 13 |
| 91 | O 21 | 0.0183 −0.0081 −0.0000 | 1.90 | 7.647 | 13 |
| 92 | O 21 | 0.0094 0.0075 0.0160 | 2.86 | 10.256 | 12 |
| 93 | O 21 | 0.0064 0.0130 −0.0138 | 4.54 | 23.474 | 14 |
| 94 | O 23 | 0.0183 −0.0081 −0.0000 | 1.08 | 6.306 | 13 |
| 95 | O 23 | 0.0094 0.0075 0.0160 | 4.71 | 23.268 | 13 |
| 96 | O 23 | 0.0064 0.0130 −0.0138 | 1.05 | 4.555 | 16 |
| 97 | Rb 49 | 0.0183 −0.0081 −0.0000 | 0.86 | 3.172 | 12 |
| 98 | Rb 49 | 0.0094 0.0075 0.0160 | 0.62 | 3.774 | 12 |
| 99 | Rb 49 | 0.0064 0.0130 −0.0138 | 0.44 | 2.462 | 14 |
| 100 | Nb 53 | 0.0183 −0.0081 −0.0000 | 5.47 | 27.025 | 13 |
| 101 | Nb 53 | 0.0094 0.0075 0.0160 | 6.08 | 29.873 | 15 |
| 102 | Nb 53 | 0.0064 0.0130 −0.0138 | 5.74 | 29.686 | 13 |
| 103 | Nb 55 | 0.0183 −0.0081 −0.0000 | 4.39 | 25.202 | 12 |
| 104 | Nb 55 | 0.0094 0.0075 0.0160 | 5.13 | 28.736 | 12 |
| 105 | Nb 55 | 0.0064 0.0130 −0.0138 | 6.33 | 30.425 | 13 |
| 106 | Nb 57 | 0.0183 −0.0081 −0.0000 | 6.80 | 35.311 | 13 |
| 107 | Nb 57 | 0.0094 0.0075 0.0160 | 5.45 | 29.328 | 15 |
| 108 | Nb 57 | 0.0064 0.0130 −0.0138 | 6.30 | 32.464 | 15 |
| 109 | Nb 59 | 0.0183 −0.0081 −0.0000 | 7.36 | 41.292 | 15 |
| 110 | Nb 59 | 0.0094 0.0075 0.0160 | 4.11 | 28.561 | 12 |
| 111 | Nb 59 | 0.0064 0.0130 −0.0138 | 5.78 | 23.834 | 13 |
| 112 | Tl 69 | 0.0183 −0.0081 −0.0000 | 1.16 | 3.250 | 12 |
| 113 | Tl 69 | 0.0094 0.0075 0.0160 | 1.03 | 1.413 | 13 |
| 114 | Tl 69 | 0.0064 0.0130 −0.0138 | 1.25 | 3.621 | 15 |
| 115 | Tl 71 | 0.0183 −0.0081 −0.0000 | 0.55 | 3.339 | 12 |
| 116 | Tl 71 | 0.0094 0.0075 0.0160 | 0.84 | 3.943 | 12 |
| 117 | Tl 71 | 0.0064 0.0130 −0.0138 | 0.58 | 2.899 | 14 |
| 118 | Tl 73 | 0.0183 −0.0081 −0.0000 | 0.70 | 2.920 | 16 |
| 119 | Tl 73 | 0.0094 0.0075 0.0160 | 1.31 | 5.236 | 14 |
| 120 | Tl 73 | 0.0064 0.0130 −0.0138 | 0.89 | 2.566 | 12 |

## The run that the report quotes

```
DAV:   6    -0.158391439210E+04   -0.16443E-03   -0.41718E-02  1616   0.862E-01    0.117E+00
DAV:   7    -0.158391381041E+04    0.58168E-03   -0.88556E-03  1576   0.458E-01    0.107E+00
DAV:   8    -0.158391354454E+04    0.26588E-03   -0.21779E-03  1616   0.193E-01    0.737E-01
DAV:   9    -0.158391357577E+04   -0.31235E-04   -0.67910E-04  1704   0.905E-02    0.411E-01
DAV:  10    -0.158391343530E+04    0.14047E-03   -0.51420E-04  1632   0.926E-02    0.190E-01
DAV:  11    -0.158391343956E+04   -0.42644E-05   -0.87177E-05  1368   0.286E-02    0.112E-01
DAV:  12    -0.158391343924E+04    0.32429E-06   -0.22346E-05  1216   0.192E-02
   1 F= -.15839134E+04 E0= -.15839134E+04  d E =-.300965E-33
```

```
  FREE ENERGIE OF THE ION-ELECTRON SYSTEM (eV)
  ---------------------------------------------------
  free  energy   TOTEN  =     -1583.91343924 eV

  energy  without entropy=    -1583.91343924  energy(sigma->0) =    -1583.91343924
 POSITION                                       TOTAL-FORCE (eV/Angst)
 -----------------------------------------------------------------------------------
     -8.70593     -9.51635      1.37312        -0.544636      0.219069     -0.017250
     -8.70593     -1.39046      1.37312        -0.007069      0.079631      0.011107
     -7.50286     -1.39047     -5.69017         0.004274     -0.007053      0.000291
    -11.53849     -1.39047      2.98020        -0.021458     -0.013866      0.004967
    -11.80594     -1.88869     -3.05197        -0.007403      0.008340     -0.032381
     -6.72827     -5.95164      5.60933        -0.003776      0.007279     -0.028428
     -4.40285     -1.88869     -1.26509         0.029185      0.042781     -0.008857
    -13.51615     -5.95164     -1.25602         0.039229      0.051825     -0.020636
    -11.49328     -5.01397      0.03466        -0.000208      0.012094      0.000452
     -2.37997     -0.95103      0.02559        -0.005462      0.013320      0.006117
    -13.82881     -0.95103     -4.34265        -0.003450     -0.005882      0.005257
     -8.75115     -5.01398      4.31865         0.004367     -0.006305     -0.001586
     -8.32157     -7.81077      4.71420        -0.005827     -0.001265     -0.030436
    -13.39923     -3.74782     -3.94710        -0.003615      0.004849     -0.023919
    -11.92286      0.31512     -0.36089        -0.008032     -0.042116      0.026519
    -11.92286     -7.81077     -0.36089         0.021200     -0.048048      0.020139
    -13.89440     -9.07665      1.19114        -0.019366     -0.027629     -0.012744
     -4.78110     -5.01371      1.18208        -0.029147     -0.003000     -0.027968
     -6.35002     -9.07665      3.16217        -0.069316     -0.014648     -0.054040
     -6.35002     -0.95076      3.16217        -0.013001     -0.016371     -0.021570
    -12.31929      0.59084     -6.00941        -0.056587      0.034183     -0.043053
     -7.24162     -3.47210      2.65190        -0.024583     -0.011481     -0.031873
    -13.00280     -3.47210      1.70142         0.006068      0.000842      0.006444
     -8.96716     -3.47210     -6.96895         0.009174     -0.014002      0.000886
    -10.72375     -6.73542      5.70830         0.023283      0.010816     -0.006203
     -6.68811     -6.73542     -2.96207         0.013952      0.010431     -0.003794
     -9.52067      1.39046     -1.35499         0.004764     -0.080439     -0.011237
     -9.52067     -6.73543     -1.35499         0.016842     -0.084529     -0.007734
    -13.82375     -6.23720      1.28321         0.003928     -0.035184     -0.026445
     -4.71045     -2.17425      1.27415        -0.030401     -0.043095      0.003761
     -6.42067     -6.23720      3.07010         0.003555     -0.011828      0.034251
    -11.49834     -2.17425     -5.59121         0.008736     -0.013885      0.038418
     -9.90504     -0.31512     -4.69607         0.008899     -0.010487      0.025600
     -4.82737     -4.37807      3.96523         0.002893     -0.003823      0.024877
     -6.30375     -8.44101      0.37902        -0.064522      0.049073     -0.012975
     -6.30375     -0.31512      0.37902         0.010279      0.040161     -0.026917
     -6.73333     -3.11192     -0.01653         0.006426     -0.012406     -0.004641
    -15.84663     -7.17486     -0.00746        -0.057629      0.068724      0.065201
     -4.39779     -7.17486      4.36078        -0.007223      0.003535     -0.001813
     -9.47546     -3.11191     -4.30053        -0.001141      0.003021     -0.003442
     -5.90731     -8.71673      6.02753         0.023707      0.012520      0.030537
    -10.98498     -4.65379     -2.63377         0.026523      0.009821      0.031122
     -5.22381     -4.65379     -1.68329        -0.006991      0.013212     -0.000045
     -9.25944     -4.65379      6.98708        -0.007547     -0.007804     -0.026273
     -4.33221      0.95076     -1.17302         0.031615      0.002546      0.027245
    -13.44551     -3.11218     -1.16395         0.021960      0.013809      0.016157
    -11.87658      0.95076     -3.14404         0.012312      0.019255      0.026232
    -11.87658     -7.17513     -3.14404         0.014016      0.010105      0.014458
     -6.08658     -3.84381     -6.49371        -0.017097     -0.003708      0.010560
    -10.12221     -3.84381      2.17666        -0.007471      0.015084      0.005885
    -12.14003     -4.28208      6.51184         0.010425     -0.014108     -0.004816
     -8.10439     -4.28208     -2.15853         0.005309     -0.012484     -0.006032
    -11.84788     -0.39723     -4.44523        -0.001618      0.020910     -0.043653
     -6.77021     -4.46017      4.21608        -0.004594      0.014405     -0.008447
     -4.75239     -3.66572     -0.11911         0.034834     -0.005008      0.024148
    -13.86569     -7.72866     -0.11004        -0.037227      0.083797      0.114509
     -9.23112     -1.89761     -5.76589        -0.008001      0.031508     -0.002492
     -4.15345     -5.96055      2.89541         0.025527      0.010995      0.001620
    -16.10924     -5.95242      1.45792         0.876306     -0.344143      0.047220
     -6.97767     -1.89761      1.44884         0.046625     -0.010482      0.081199
    -13.47421     -4.46017      0.13723        -0.028994     -0.078392      0.019003
     -4.36091     -0.39723      0.12817        -0.038375      0.005492     -0.020938
     -6.37873     -7.72866      4.46335         0.015193     -0.004148      0.016824
    -11.45640     -3.66572     -4.19795        -0.000134     -0.001655      0.010233
     -2.13563     -2.16533     -1.43978        -0.043666      0.008047     -0.084324
    -11.24894     -6.22828     -1.43071        -0.065079      0.017984     -0.072758
     -8.99548     -6.22828      5.78402        -0.029311      0.001057      0.008651
    -14.07315     -2.16534     -2.87728        -0.012419     -0.021281     -0.007334
    -10.12221     -7.69558      2.17666        -0.087419      0.007985      0.009499
    -10.12221      0.43031      2.17666        -0.040996     -0.030926     -0.008770
    -10.95287     -2.02340     -0.76460         0.004095     -0.006151     -0.003534
    -10.95287    -10.14929     -0.76460        -0.012138     -0.003998     -0.016908
     -5.25592     -2.02340     -3.55246        -0.012450     -0.022736      0.010856
     -9.29155     -2.02340      5.11791        -0.014359     -0.021167      0.006353
     -8.10439     -0.43031     -2.15853         0.040704      0.032572      0.008730
     -8.10439     -8.55620     -2.15853         0.044050      0.035468     -0.001098
    -12.97069     -6.10249      3.57059        -0.004009      0.017655     -0.030611
     -8.93505     -6.10249     -5.09978         0.015220      0.020382     -0.001582
     -7.27373     -6.10249      0.78273         0.001069      0.016977      0.001519
     -7.27373      2.02340      0.78273        -0.002800      0.013968      0.002713
 -----------------------------------------------------------------------------------
    total drift:                               -0.001158      0.001184     -0.000190
```

## Frequencies at the wave vectors that the supercell holds, in THz

(0.500, 0.500, 0.000): 0.67 0.67 0.84 1.13 1.20 1.22 1.24 1.32 1.37 1.41 1.46 1.66 1.73 1.79 1.79 1.82 1.91 1.95 2.08 2.09 2.29 2.47 2.64 2.66 2.70 2.73 2.89 3.21 3.23 3.34 3.52 3.56 3.74 3.81 4.28 4.34 4.40 4.60 4.83 4.85 4.87 4.99 5.23 5.57 5.62 5.73 5.92 6.04 6.11 6.23 6.39 6.54 6.91 7.01 7.13 7.20 7.27 7.31 7.34 7.38 7.69 8.05 8.22 8.24 8.49 8.54 8.76 8.85 9.08 9.13 9.16 9.41 9.98 10.13 10.19 10.27 10.53 10.58 11.03 11.05 11.10 11.16 11.24 11.33 12.53 12.77 13.12 13.17 13.45 13.55 13.66 13.97 14.89 14.92 15.40 15.53 15.79 15.84 15.95 16.07 16.97 17.04 17.38 17.64 18.29 18.45 18.51 18.59 19.71 20.73 21.16 22.23 23.18 23.72 24.37 24.42 25.56 25.71 25.73 25.84

Further known sources of error: the phonons' missing dipole–dipole term; the mesh of k-points or wave vectors.
